# More states and competing phases in DFT: EuAs3W3O18

DFT here is VASP in r²SCAN+rVV10.

S10, as DFT relaxed it:
Cm; a 7.562, b 13.115, c 13.025, α 90.0, β 90.2, γ 90.0
Eu 2a 0.564 0.000 0.607
Eu 2a 0.573 0.000 0.110
As 4b 0.222 0.251 0.001
As 2a 0.323 0.000 0.823
As 4b 0.219 0.251 0.499
As 2a 0.324 0.000 0.323
W 2a 0.093 0.000 0.505
W 4b 0.310 0.260 0.746
W 2a 0.097 0.000 0.007
W 4b 0.359 0.264 0.246
O 4b 0.766 0.113 0.724
O 4b 0.583 0.282 0.748
O 4b 0.405 0.100 0.757
O 4b 0.349 0.224 0.603
O 2a 0.219 0.000 0.618
O 2a 0.376 0.000 0.950
O 4b 0.344 0.249 0.892
O 4b 0.088 0.149 0.991
O 2a 0.873 0.000 0.545
O 4b 0.119 0.361 0.507
O 2a 0.100 0.000 0.848
O 4b 0.778 0.115 0.224
O 4b 0.593 0.285 0.246
O 4b 0.414 0.100 0.258
O 4b 0.353 0.221 0.103
O 2a 0.225 0.000 0.119
O 2a 0.372 0.000 0.450
O 4b 0.343 0.248 0.391
O 4b 0.086 0.149 0.490
O 2a 0.878 0.000 0.048
O 4b 0.123 0.361 0.010
O 2a 0.101 0.000 0.346
Eu has 9 O at 2.28–2.64 Å; As has 4 O at 1.63–1.71 Å; W has 6 O at 1.72–2.23 Å.

The relaxation of S10 on the coarser k-mesh, printed by the script:
step   energy/eV  volume/Å³  force/(eV/Å)  pressure/GPa  cycles
   1  -788.21077    647.274        0.5467         1.551      32
   2  -788.26522    646.753        0.2296         0.069      20
   3  -788.29553    647.078        0.1722        -0.447      24
   4  -788.29572    646.558        0.2364        -0.147      24
   5  -788.29606    647.112        0.1544          0.22      19
   6  -788.30267    645.238         0.092         0.232      18
   7  -788.30899    646.268        0.1019        -0.156      23
   8  -788.31904    646.499         0.051        -0.033      15
   9  -788.31586     646.02        0.0825         0.047      19
  10  -788.32153    645.874        0.0226         0.047      19

VASP's OSZICAR for S10, on the final 4×4×2 k-mesh:
       N       E                     dE             d eps       ncg     rms          rms(c)
DAV:   1     0.926508333499E+04    0.92651E+04   -0.18831E+05 26850   0.567E+03
DAV:   2     0.201721889733E+04   -0.72479E+04   -0.65553E+04 19230   0.178E+03
DAV:   3    -0.607950483763E+03   -0.26252E+04   -0.23928E+04 21165   0.535E+02
DAV:   4    -0.977685008180E+03   -0.36973E+03   -0.36063E+03 21120   0.208E+02
DAV:   5    -0.998865128793E+03   -0.21180E+02   -0.20835E+02 22590   0.548E+01
DAV:   6    -0.999886788987E+03   -0.10217E+01   -0.10136E+01 24870   0.112E+01    0.128E+02
DAV:   7    -0.803243043040E+03    0.19664E+03   -0.69210E+01 27690   0.390E+01    0.112E+02
DAV:   8    -0.787121707272E+03    0.16121E+02   -0.92083E+01 26460   0.345E+01    0.963E+01
DAV:   9    -0.788832610928E+03   -0.17109E+01   -0.39133E+01 22755   0.452E+01    0.616E+01
DAV:  10    -0.788569495389E+03    0.26312E+00   -0.62881E+00 23790   0.977E+00    0.290E+01
DAV:  11    -0.788556695816E+03    0.12800E-01   -0.18913E+00 24690   0.592E+00    0.133E+01
DAV:  12    -0.788282920469E+03    0.27378E+00   -0.14795E+00 26205   0.110E+01    0.159E+01
DAV:  13    -0.788350967046E+03   -0.68047E-01   -0.49940E-01 24750   0.300E+00    0.188E+01
DAV:  14    -0.788389774628E+03   -0.38808E-01   -0.10058E-01 27675   0.175E+00    0.162E+01
DAV:  15    -0.788405755254E+03   -0.15981E-01   -0.51728E-02 25590   0.206E+00    0.127E+01
DAV:  16    -0.788426544501E+03   -0.20789E-01   -0.12124E-01 26250   0.188E+00    0.858E+00
DAV:  17    -0.788375400928E+03    0.51144E-01   -0.24564E-01 23475   0.373E+00    0.571E+00
DAV:  18    -0.788373656025E+03    0.17449E-02   -0.64039E-02 26040   0.128E+00    0.161E+00
DAV:  19    -0.788377908541E+03   -0.42525E-02   -0.89723E-03 26640   0.385E-01    0.132E+00
DAV:  20    -0.788381106678E+03   -0.31981E-02   -0.38733E-03 26145   0.591E-01    0.885E-01
DAV:  21    -0.788385940000E+03   -0.48333E-02   -0.51114E-03 24900   0.472E-01    0.973E-01
DAV:  22    -0.788387485581E+03   -0.15456E-02   -0.22105E-03 24000   0.303E-01    0.971E-01
DAV:  23    -0.788387581477E+03   -0.95896E-04   -0.17400E-03 23640   0.338E-01    0.756E-01
DAV:  24    -0.788387415880E+03    0.16560E-03   -0.16393E-03 23265   0.314E-01    0.582E-01
DAV:  25    -0.788387234764E+03    0.18112E-03   -0.88516E-04 24525   0.211E-01    0.553E-01
DAV:  26    -0.788387251944E+03   -0.17180E-04   -0.38007E-04 25215   0.929E-02    0.669E-01
DAV:  27    -0.788387305355E+03   -0.53411E-04   -0.10466E-04 18195   0.912E-02    0.502E-01
DAV:  28    -0.788387335497E+03   -0.30143E-04   -0.95877E-05 16140   0.811E-02    0.176E-01
DAV:  29    -0.788387315497E+03    0.20000E-04   -0.11130E-04 15060   0.102E-01    0.116E-01
DAV:  30    -0.788387306762E+03    0.87355E-05   -0.51812E-05 14310   0.518E-02
   1 F= -.78838731E+03 E0= -.78838731E+03  d E =-.587665E-15  mag=    11.9984

S12, as DFT relaxed it:
P1; a 6.505, b 7.605, c 7.617, α 61.0, β 89.6, γ 89.7
Eu 0.221 0.627 0.371
As 0.984 0.478 0.028
As 0.996 0.972 0.524
As 0.497 0.256 0.742
W 0.014 0.118 0.883
W 0.481 0.626 0.895
W 0.487 0.102 0.372
O 0.463 0.898 0.331
O 0.474 0.875 0.687
O 0.494 0.495 0.704
O 0.473 0.296 0.504
O 0.501 0.311 0.125
O 0.443 0.668 0.098
O 0.196 0.569 0.880
O 0.324 0.100 0.912
O 0.194 0.128 0.396
O 0.081 0.347 0.656
O 0.774 0.607 0.893
O 0.774 0.098 0.426
O 0.965 0.247 0.050
O 0.046 0.888 0.116
O 0.014 0.946 0.756
O 0.000 0.485 0.238
O 0.719 0.133 0.844
O 0.009 0.760 0.520
Eu has 7 O at 2.30–2.75 Å; As has 4 O at 1.63–1.70 Å; W has 6 O at 1.74–2.18 Å.

The relaxation of S12 on the coarser k-mesh, printed by the script:
step   energy/eV  volume/Å³  force/(eV/Å)  pressure/GPa  cycles
   1  -394.20861    328.402        0.3855         1.632      34
   2  -394.16342    335.013        0.3566         0.078      46
   3  -394.20955    329.604         0.352        -0.205      37
   4  -394.15363    331.441        0.4712        -1.978      35
   5  -394.23563    327.998        0.1686        -0.137      23
   6  -394.24124    331.254        0.0937        -0.885      24
   7  -394.25121    329.299        0.0541        -0.037      24
   8  -394.25138    328.538        0.0463         0.131      17
   9  -394.25286    329.574        0.0351        -0.298      14

VASP's OSZICAR for S12, on the final 4×4×4 k-mesh:
       N       E                     dE             d eps       ncg     rms          rms(c)
DAV:   1     0.458546638596E+04    0.45855E+04   -0.94023E+04 34192   0.557E+03
DAV:   2     0.969676379748E+03   -0.36158E+04   -0.32770E+04 25032   0.175E+03
DAV:   3    -0.314036708824E+03   -0.12837E+04   -0.11736E+04 27272   0.522E+02
DAV:   4    -0.490489506007E+03   -0.17645E+03   -0.17220E+03 27152   0.202E+02
DAV:   5    -0.500639369631E+03   -0.10150E+02   -0.99848E+01 29768   0.536E+01
DAV:   6    -0.501093336020E+03   -0.45397E+00   -0.45068E+00 31872   0.104E+01    0.910E+01
DAV:   7    -0.402061921935E+03    0.99031E+02   -0.33476E+01 34176   0.392E+01    0.802E+01
DAV:   8    -0.393638494721E+03    0.84234E+01   -0.54451E+01 34200   0.381E+01    0.674E+01
DAV:   9    -0.394644906236E+03   -0.10064E+01   -0.21661E+01 30560   0.448E+01    0.436E+01
DAV:  10    -0.394329702048E+03    0.31520E+00   -0.28386E+00 33128   0.987E+00    0.202E+01
DAV:  11    -0.394293358470E+03    0.36344E-01   -0.83138E-01 31896   0.574E+00    0.891E+00
DAV:  12    -0.394254464518E+03    0.38894E-01   -0.54021E-01 33976   0.746E+00    0.108E+01
DAV:  13    -0.394299393479E+03   -0.44929E-01   -0.20544E-01 33624   0.276E+00    0.103E+01
DAV:  14    -0.394337788456E+03   -0.38395E-01   -0.80740E-02 32632   0.249E+00    0.679E+00
DAV:  15    -0.394333371784E+03    0.44167E-02   -0.45452E-02 33928   0.227E+00    0.672E+00
DAV:  16    -0.394306437994E+03    0.26934E-01   -0.75443E-02 33536   0.236E+00    0.160E+00
DAV:  17    -0.394303030548E+03    0.34074E-02   -0.23820E-02 33296   0.152E+00    0.967E-01
DAV:  18    -0.394303524274E+03   -0.49373E-03   -0.72453E-03 34976   0.485E-01    0.120E+00
DAV:  19    -0.394303947442E+03   -0.42317E-03   -0.26870E-03 33544   0.413E-01    0.418E-01
DAV:  20    -0.394304242921E+03   -0.29548E-03   -0.19229E-03 32832   0.323E-01    0.426E-01
DAV:  21    -0.394304423611E+03   -0.18069E-03   -0.94765E-04 29728   0.214E-01    0.303E-01
DAV:  22    -0.394304515659E+03   -0.92048E-04   -0.71128E-04 29640   0.162E-01    0.190E-01
DAV:  23    -0.394304570790E+03   -0.55131E-04   -0.19130E-04 24392   0.148E-01    0.131E-01
DAV:  24    -0.394304637078E+03   -0.66288E-04   -0.12933E-04 26856   0.108E-01    0.137E-01
DAV:  25    -0.394304698384E+03   -0.61307E-04   -0.73186E-05 21768   0.598E-02    0.122E-01
DAV:  26    -0.394304895324E+03   -0.19694E-03   -0.28690E-04 23744   0.126E-01    0.903E-02
DAV:  27    -0.394304999023E+03   -0.10370E-03   -0.85639E-05 20312   0.622E-02    0.757E-02
DAV:  28    -0.394305085866E+03   -0.86843E-04   -0.44426E-05 16880   0.470E-02    0.635E-02
DAV:  29    -0.394305273604E+03   -0.18774E-03   -0.23526E-04 19248   0.107E-01    0.581E-02
DAV:  30    -0.394305418685E+03   -0.14508E-03   -0.15209E-04 20072   0.803E-02    0.569E-02
DAV:  31    -0.394305562936E+03   -0.14425E-03   -0.14655E-04 19176   0.839E-02    0.553E-02
DAV:  32    -0.394305972236E+03   -0.40930E-03   -0.97360E-04 23904   0.208E-01    0.544E-02
DAV:  33    -0.394306319460E+03   -0.34722E-03   -0.15133E-03 25688   0.253E-01    0.881E-02
DAV:  34    -0.394306324289E+03   -0.48282E-05   -0.16557E-04 21456   0.633E-02    0.801E-02
DAV:  35    -0.394306394755E+03   -0.70466E-04   -0.48948E-05 16744   0.481E-02    0.665E-02
DAV:  36    -0.394306448243E+03   -0.53488E-04   -0.40508E-05 17376   0.454E-02    0.473E-02
DAV:  37    -0.394306932645E+03   -0.48440E-03   -0.33250E-03 23792   0.401E-01    0.111E-01
DAV:  38    -0.394307056536E+03   -0.12389E-03   -0.37140E-04 25088   0.117E-01    0.571E-02
DAV:  39    -0.394307144738E+03   -0.88202E-04   -0.91604E-04 23128   0.209E-01    0.837E-02
DAV:  40    -0.394307158502E+03   -0.13764E-04   -0.10706E-04 21840   0.543E-02    0.740E-02
DAV:  41    -0.394307207676E+03   -0.49174E-04   -0.59356E-05 17496   0.568E-02    0.741E-02
DAV:  42    -0.394307329574E+03   -0.12190E-03   -0.27245E-04 20824   0.121E-01    0.657E-02
DAV:  43    -0.394307380198E+03   -0.50624E-04   -0.29857E-04 20152   0.119E-01    0.650E-02
DAV:  44    -0.394307411765E+03   -0.31568E-04   -0.11379E-04 20504   0.670E-02    0.463E-02
DAV:  45    -0.394307409797E+03    0.19678E-05   -0.38087E-05 17256   0.426E-02
   1 F= -.39430741E+03 E0= -.39430741E+03  d E =-.352592E-17  mag=     6.0002

S23, as DFT relaxed it:
R3c; a 18.074, b 18.074, c 7.197, α 90.0, β 90.0, γ 120.0
Eu 6a 0.000 0.000 0.892
As 18b 0.351 0.508 0.262
W 18b 0.295 0.163 0.342
O 18b 0.056 0.103 0.647
O 18b 0.221 0.375 0.761
O 18b 0.406 0.172 0.323
O 18b 0.271 0.342 0.090
O 18b 0.173 0.123 0.411
O 18b 0.466 0.360 0.103
Eu has 9 O at 2.39–2.79 Å; As has 4 O at 1.65–1.73 Å; W has 6 O at 1.70–2.20 Å.

The relaxation of S23 on the coarser k-mesh, printed by the script:
step   energy/eV  volume/Å³  force/(eV/Å)  pressure/GPa  cycles
   1  -787.61345    672.525        0.4702         1.487      28
   2  -787.58005    686.061        0.4153         0.355      22
   3  -787.69086    678.479         0.177        -0.079      32
   4  -787.68322    677.249        0.1344        -0.321      15
   5  -787.70167    680.082        0.0766         -0.15      18
   6  -787.70047    677.338        0.0622        -0.094      15
   7  -787.71045    678.701        0.0152         0.002      15

VASP's OSZICAR for S23, on the final 5×4×4 k-mesh:
       N       E                     dE             d eps       ncg     rms          rms(c)
DAV:   1     0.932403533800E+04    0.93240E+04   -0.18647E+05 45465   0.557E+03
DAV:   2     0.203242294397E+04   -0.72916E+04   -0.66053E+04 33735   0.177E+03
DAV:   3    -0.593957877054E+03   -0.26264E+04   -0.24002E+04 35895   0.529E+02
DAV:   4    -0.973747612060E+03   -0.37979E+03   -0.37053E+03 35940   0.209E+02
DAV:   5    -0.995976160953E+03   -0.22229E+02   -0.21869E+02 38910   0.561E+01
DAV:   6    -0.997033954207E+03   -0.10578E+01   -0.10493E+01 42195   0.113E+01    0.129E+02
DAV:   7    -0.801327232672E+03    0.19571E+03   -0.69719E+01 46470   0.362E+01    0.114E+02
DAV:   8    -0.788665099753E+03    0.12662E+02   -0.85808E+01 44565   0.328E+01    0.965E+01
DAV:   9    -0.788389230628E+03    0.27587E+00   -0.13430E+01 40425   0.467E+01    0.648E+01
DAV:  10    -0.787933906599E+03    0.45532E+00   -0.86475E+00 42675   0.105E+01    0.303E+01
DAV:  11    -0.787764750442E+03    0.16916E+00   -0.16246E+00 43740   0.667E+00    0.129E+01
DAV:  12    -0.787711937225E+03    0.52813E-01   -0.71033E-01 45900   0.582E+00    0.141E+01
DAV:  13    -0.787739786404E+03   -0.27849E-01   -0.35729E-01 47100   0.309E+00    0.549E+00
DAV:  14    -0.787827937940E+03   -0.88152E-01   -0.32130E-01 46005   0.234E+00    0.787E+00
DAV:  15    -0.787773879451E+03    0.54058E-01   -0.10066E+00 43575   0.489E+00    0.397E+00
DAV:  16    -0.787790314677E+03   -0.16435E-01   -0.10575E-01 44325   0.225E+00    0.246E+00
DAV:  17    -0.787787423684E+03    0.28910E-02   -0.27986E-02 42555   0.732E-01    0.257E+00
DAV:  18    -0.787773355603E+03    0.14068E-01   -0.79122E-03 47295   0.748E-01    0.156E+00
DAV:  19    -0.787764814580E+03    0.85410E-02   -0.56387E-03 43635   0.616E-01    0.121E+00
DAV:  20    -0.787759361275E+03    0.54533E-02   -0.34197E-03 47610   0.499E-01    0.924E-01
DAV:  21    -0.787757163476E+03    0.21978E-02   -0.26289E-03 44655   0.275E-01    0.871E-01
DAV:  22    -0.787756262984E+03    0.90049E-03   -0.45716E-04 43755   0.123E-01    0.781E-01
DAV:  23    -0.787754314596E+03    0.19484E-02   -0.35724E-04 40005   0.220E-01    0.643E-01
DAV:  24    -0.787752305855E+03    0.20087E-02   -0.82304E-04 40635   0.283E-01    0.483E-01
DAV:  25    -0.787751657269E+03    0.64859E-03   -0.68481E-04 42810   0.137E-01    0.414E-01
DAV:  26    -0.787750259740E+03    0.13975E-02   -0.93009E-04 36645   0.368E-01    0.210E-01
DAV:  27    -0.787750077489E+03    0.18225E-03   -0.85940E-04 41685   0.156E-01    0.716E-02
DAV:  28    -0.787750066817E+03    0.10672E-04   -0.27516E-04 35565   0.147E-01    0.910E-02
DAV:  29    -0.787750077255E+03   -0.10438E-04   -0.21102E-04 36405   0.641E-02    0.138E-01
DAV:  30    -0.787750072864E+03    0.43903E-05   -0.84287E-06 18615   0.218E-02
   1 F= -.78775007E+03 E0= -.78771077E+03  d E =-.785971E-01  mag=    12.0065

S24, as DFT relaxed it:
P21; a 9.195, b 7.306, c 9.500, α 90.0, β 93.9, γ 90.0
Eu 2a 0.582 0.585 0.385
As 2a 0.761 0.317 0.767
As 2a 0.798 0.333 0.209
As 2a 0.300 0.245 0.305
W 2a 0.479 0.332 0.987
W 2a 0.973 0.810 0.484
W 2a 0.977 0.034 0.008
O 2a 0.657 0.779 0.863
O 2a 0.903 0.263 0.652
O 2a 0.854 0.127 0.156
O 2a 0.881 0.509 0.130
O 2a 0.365 0.677 0.318
O 2a 0.429 0.320 0.427
O 2a 0.622 0.762 0.165
O 2a 0.440 0.576 0.987
O 2a 0.806 0.745 0.401
O 2a 0.383 0.870 0.811
O 2a 0.686 0.515 0.648
O 2a 0.884 0.494 0.842
O 2a 0.929 0.802 0.993
O 2a 0.842 0.136 0.880
O 2a 0.653 0.381 0.910
O 2a 0.130 0.326 0.329
O 2a 0.027 0.554 0.545
O 2a 0.830 0.362 0.383
Eu has 6 O at 2.16–2.51 Å; As has 4 or 6 O at 1.67–1.93 Å; W has 6 O at 1.74–2.25 Å.

The relaxation of S24 on the coarser k-mesh, printed by the script:
step   energy/eV  volume/Å³  force/(eV/Å)  pressure/GPa  cycles
   1  -788.81694    634.202        0.5881         2.069      37
   2  -788.90633    636.161        0.2823         0.012      23
   3  -788.87079    640.068        0.1868        -0.668      22
   4  -788.93297    637.042        0.1368        -0.053      19
   5  -788.93525    637.405        0.0763         0.046      15
   6  -788.92573    636.837        0.2698         0.015      15
   7   -788.9417    636.508        0.0719        -0.029      15
   8   -788.9452    636.697        0.0363        -0.116      12

VASP's OSZICAR for S24, on the final 3×3×3 k-mesh:
       N       E                     dE             d eps       ncg     rms          rms(c)
DAV:   1     0.116723684696E+05    0.11672E+05   -0.15595E+05 19470   0.569E+03
DAV:   2     0.297050557692E+04   -0.87019E+04   -0.78004E+04 12120   0.170E+03
DAV:   3    -0.399234173398E+03   -0.33697E+04   -0.30800E+04 14740   0.583E+02
DAV:   4    -0.963018701793E+03   -0.56378E+03   -0.54284E+03 15110   0.250E+02
DAV:   5    -0.997909851192E+03   -0.34891E+02   -0.34232E+02 15910   0.671E+01
DAV:   6    -0.999617132032E+03   -0.17073E+01   -0.16897E+01 17340   0.138E+01    0.129E+02
DAV:   7    -0.804506355306E+03    0.19511E+03   -0.66836E+01 19530   0.383E+01    0.113E+02
DAV:   8    -0.787653190669E+03    0.16853E+02   -0.93447E+01 17990   0.357E+01    0.962E+01
DAV:   9    -0.789072438235E+03   -0.14192E+01   -0.25383E+01 16060   0.471E+01    0.640E+01
DAV:  10    -0.788960220526E+03    0.11222E+00   -0.49733E+00 17780   0.960E+00    0.275E+01
DAV:  11    -0.789006198464E+03   -0.45978E-01   -0.20879E+00 17500   0.688E+00    0.134E+01
DAV:  12    -0.789013013858E+03   -0.68154E-02   -0.22439E+00 19240   0.101E+01    0.196E+01
DAV:  13    -0.788937643615E+03    0.75370E-01   -0.14824E+00 17560   0.731E+00    0.187E+01
DAV:  14    -0.788984151337E+03   -0.46508E-01   -0.14997E-01 17980   0.185E+00    0.105E+01
DAV:  15    -0.789014102598E+03   -0.29951E-01   -0.12702E-01 18850   0.203E+00    0.608E+00
DAV:  16    -0.789021891410E+03   -0.77888E-02   -0.63328E-02 19370   0.120E+00    0.427E+00
DAV:  17    -0.788988323349E+03    0.33568E-01   -0.10627E-01 17100   0.246E+00    0.490E+00
DAV:  18    -0.788986771109E+03    0.15522E-02   -0.47152E-02 19530   0.137E+00    0.211E+00
DAV:  19    -0.788988354831E+03   -0.15837E-02   -0.10665E-02 17720   0.445E-01    0.119E+00
DAV:  20    -0.788989533865E+03   -0.11790E-02   -0.72826E-03 19600   0.328E-01    0.181E+00
DAV:  21    -0.788990880755E+03   -0.13469E-02   -0.39268E-03 17560   0.260E-01    0.116E+00
DAV:  22    -0.788991590741E+03   -0.70999E-03   -0.25300E-03 17490   0.294E-01    0.647E-01
DAV:  23    -0.788991721069E+03   -0.13033E-03   -0.97884E-04 16540   0.229E-01    0.903E-01
DAV:  24    -0.788991755535E+03   -0.34466E-04   -0.64625E-04 16380   0.265E-01    0.612E-01
DAV:  25    -0.788992031229E+03   -0.27569E-03   -0.59079E-04 17470   0.121E-01    0.264E-01
DAV:  26    -0.788992191161E+03   -0.15993E-03   -0.13553E-04 11910   0.649E-02    0.222E-01
DAV:  27    -0.788992527763E+03   -0.33660E-03   -0.32401E-04 13560   0.129E-01    0.260E-01
DAV:  28    -0.788992724343E+03   -0.19658E-03   -0.25399E-04 12630   0.886E-02    0.189E-01
DAV:  29    -0.788993006905E+03   -0.28256E-03   -0.22725E-04  9690   0.101E-01    0.125E-01
DAV:  30    -0.788993179105E+03   -0.17220E-03   -0.12796E-04 10490   0.839E-02    0.927E-02
DAV:  31    -0.788993352409E+03   -0.17330E-03   -0.10631E-04 10130   0.971E-02    0.582E-02
DAV:  32    -0.788993587109E+03   -0.23470E-03   -0.29137E-04 11260   0.124E-01    0.127E-01
DAV:  33    -0.788993681824E+03   -0.94715E-04   -0.23376E-04 10670   0.864E-02    0.138E-01
DAV:  34    -0.788993810384E+03   -0.12856E-03   -0.26320E-04  9270   0.107E-01    0.134E-01
DAV:  35    -0.788993844355E+03   -0.33971E-04   -0.12478E-04 11230   0.794E-02    0.119E-01
DAV:  36    -0.788993889457E+03   -0.45102E-04   -0.70615E-05 10030   0.693E-02    0.166E-01
DAV:  37    -0.788993888207E+03    0.12498E-05   -0.29712E-05  8110   0.250E-02
   1 F= -.78899389E+03 E0= -.78899389E+03  d E =-.338011E-15  mag=    12.0022

S30, as DFT relaxed it:
P1; a 7.353, b 7.493, c 7.579, α 80.0, β 62.6, γ 83.9
Eu 0.718 0.491 0.949
As 0.480 0.768 0.363
As 0.674 0.265 0.436
As 0.073 0.426 0.445
W 0.253 0.490 0.803
W 0.873 0.849 0.464
W 0.363 0.106 0.082
O 0.597 0.216 0.942
O 0.017 0.582 0.967
O 0.706 0.741 0.383
O 0.827 0.353 0.520
O 0.399 0.920 0.968
O 0.288 0.707 0.592
O 0.448 0.366 0.555
O 0.664 0.042 0.535
O 0.768 0.290 0.192
O 0.509 0.639 0.199
O 0.447 0.990 0.295
O 0.834 0.770 0.708
O 0.050 0.411 0.679
O 0.441 0.556 0.855
O 0.220 0.257 0.953
O 0.071 0.006 0.322
O 0.064 0.648 0.351
O 0.262 0.317 0.280
Eu has 7 O at 2.20–2.46 Å; As has 4 O at 1.63–1.75 Å; W has 5 or 6 O at 1.70–2.26 Å, not counting any longer bonds.

The relaxation of S30 on the coarser k-mesh, printed by the script:
step   energy/eV  volume/Å³  force/(eV/Å)  pressure/GPa  cycles
   1  -393.83939    366.612        0.4545         1.413      25
   2  -393.81683    359.319        0.4489         1.905      38
   3  -393.85845    366.309         0.183        -0.101      24
   4  -393.86319    366.703        0.1865        -0.611      18
   5   -393.8744    365.623         0.067         0.168      19
   6  -393.87566    364.888         0.091         0.274      20
   7  -393.87685      365.2        0.0747        -0.004      18
   8  -393.87795    365.597        0.0612        -0.164      16
   9  -393.87951    364.828        0.0214          0.11      16

VASP's OSZICAR for S30, on the final 4×3×4 k-mesh:
       N       E                     dE             d eps       ncg     rms          rms(c)
DAV:   1     0.459313034752E+04    0.45931E+04   -0.94353E+04 24488   0.538E+03
DAV:   2     0.100139556098E+04   -0.35917E+04   -0.32484E+04 18896   0.178E+03
DAV:   3    -0.303611722295E+03   -0.13050E+04   -0.11964E+04 19800   0.527E+02
DAV:   4    -0.488367635048E+03   -0.18476E+03   -0.18073E+03 19592   0.203E+02
DAV:   5    -0.499194156338E+03   -0.10827E+02   -0.10671E+02 21464   0.556E+01
DAV:   6    -0.499681842662E+03   -0.48769E+00   -0.48447E+00 22784   0.109E+01    0.941E+01
DAV:   7    -0.400956246243E+03    0.98726E+02   -0.34518E+01 25328   0.395E+01    0.828E+01
DAV:   8    -0.393111981126E+03    0.78443E+01   -0.50781E+01 24776   0.366E+01    0.714E+01
DAV:   9    -0.393980203612E+03   -0.86822E+00   -0.25035E+01 22208   0.446E+01    0.484E+01
DAV:  10    -0.393851965283E+03    0.12824E+00   -0.29105E+00 23568   0.103E+01    0.217E+01
DAV:  11    -0.393876147724E+03   -0.24182E-01   -0.79151E-01 23136   0.619E+00    0.102E+01
DAV:  12    -0.393842687849E+03    0.33460E-01   -0.54006E-01 24720   0.830E+00    0.112E+01
DAV:  13    -0.393872460880E+03   -0.29773E-01   -0.15859E-01 22128   0.183E+00    0.114E+01
DAV:  14    -0.393913286218E+03   -0.40825E-01   -0.73629E-02 24464   0.297E+00    0.685E+00
DAV:  15    -0.393913965148E+03   -0.67893E-03   -0.34591E-02 26088   0.219E+00    0.580E+00
DAV:  16    -0.393891564471E+03    0.22401E-01   -0.52476E-02 23288   0.253E+00    0.298E+00
DAV:  17    -0.393881466651E+03    0.10098E-01   -0.32588E-02 23304   0.222E+00    0.129E+00
DAV:  18    -0.393881618996E+03   -0.15235E-03   -0.12018E-02 24496   0.504E-01    0.120E+00
DAV:  19    -0.393881441680E+03    0.17732E-03   -0.19237E-03 26080   0.333E-01    0.692E-01
DAV:  20    -0.393881192146E+03    0.24953E-03   -0.25888E-03 22792   0.478E-01    0.709E-01
DAV:  21    -0.393881264282E+03   -0.72136E-04   -0.19971E-03 23728   0.411E-01    0.373E-01
DAV:  22    -0.393881392196E+03   -0.12791E-03   -0.56614E-04 22408   0.172E-01    0.293E-01
DAV:  23    -0.393881527184E+03   -0.13499E-03   -0.42325E-04 22552   0.103E-01    0.227E-01
DAV:  24    -0.393881583904E+03   -0.56720E-04   -0.66818E-05 14792   0.837E-02    0.221E-01
DAV:  25    -0.393881757134E+03   -0.17323E-03   -0.22799E-04 20376   0.178E-01    0.214E-01
DAV:  26    -0.393881819387E+03   -0.62253E-04   -0.12878E-04 18808   0.862E-02    0.111E-01
DAV:  27    -0.393881833087E+03   -0.13700E-04   -0.41995E-05 15224   0.880E-02    0.598E-02
DAV:  28    -0.393881882157E+03   -0.49071E-04   -0.90136E-05 21392   0.957E-02    0.518E-02
DAV:  29    -0.393881906917E+03   -0.24759E-04   -0.19523E-05 12688   0.310E-02    0.409E-02
DAV:  30    -0.393881948322E+03   -0.41406E-04   -0.12387E-05 11528   0.415E-02    0.339E-02
DAV:  31    -0.393882017903E+03   -0.69581E-04   -0.44816E-05 14048   0.748E-02    0.363E-02
DAV:  32    -0.393882068985E+03   -0.51082E-04   -0.36512E-05 14032   0.651E-02    0.425E-02
DAV:  33    -0.393882110734E+03   -0.41749E-04   -0.28603E-05 13544   0.724E-02    0.255E-02
DAV:  34    -0.393882147017E+03   -0.36283E-04   -0.22612E-05 13056   0.518E-02    0.345E-02
DAV:  35    -0.393882149989E+03   -0.29715E-05   -0.81449E-06  9824   0.171E-02
   1 F= -.39388215E+03 E0= -.39388215E+03  d E =-.199783E-11  mag=     5.9995
